# HSE06 under pressure for S2: MgCu2Se3O8

Its self-consistent runs, the preliminary ones and those for corrections included. Energies and band edges depend on the cutoff and k-points, and different programs and functionals share no zero. A gap that is reported also takes in k-points off these meshes
| Program | Functional | Cutoff (eV) | Cell | Å³/atom | k-points | Energy (eV) | Band edges on its mesh (eV) | Pressure (GPa) | Largest force (eV/Å) |
| --- | --- | --- | --- | --- | --- | --- | --- | --- | --- |
| Our DFT code | r2scan+rvv10 | 500 | Cu8Mg4Se12O32 | 13.459 | 31 | −144627.66711 | 7.7859 9.7915 | 0.082 | 0.0018 |
| Our DFT code | r2scan+rvv10 | 500 | Cu8Mg4Se12O32 | 13.595 | 31 | −144627.65746 | 7.6521 9.6795 | −0.258 | 0.0017 |
| Our DFT code | r2scan+rvv10 | 500 | Cu8Mg4Se12O32 | 13.595 | 31 | −144627.64281 | 7.6476 9.6682 | −0.509 | 0.0007 |
| Our DFT code | r2scan+rvv10 | 500 | Cu8Mg4Se12O32 | 13.595 | 31 | −144627.64827 | 7.6431 9.6598 | −0.485 | 0.0010 |
| Our DFT code | r2scan+rvv10 | 500 | Cu8Mg4Se12O32 | 13.459 | 31 | −144627.64923 | 7.7888 9.7965 | 0.029 | 0.0021 |
| Our DFT code | r2scan+rvv10 | 500 | Cu8Mg4Se12O32 | 13.459 | 31 | −144627.65562 | 7.7839 9.8002 | 0.058 | 0.0006 |
| Our DFT code | r2scan+rvv10 | 500 | Cu8Mg4Se12O32 | 13.459 | 31 | −144627.65520 | 7.7877 9.7894 | 0.062 | 0.0022 |
| Our DFT code | r2scan+rvv10 | 500 | Cu8Mg4Se12O32 | 13.193 | 31 | −144627.61734 | 8.0647 10.0305 | 1.010 | 0.0017 |
| Our DFT code | r2scan+rvv10 | 500 | Cu8Mg4Se12O32 | 13.731 | 31 | −144627.63487 | 7.5138 9.5565 | −0.735 | 0.0012 |
| Our DFT code | hse06 | 500 | Cu8Mg4Se12O32 | 13.459 | 4 | −144459.39885 | 6.9727 10.1399 |  |  |
| Our DFT code | r2scan+rvv10 | 500 | Cu8Mg4Se12O32 | 13.193 | 8 | −144627.61732 | 8.0594 10.0427 |  |  |
| Our DFT code | r2scan+rvv10 | 500 | Cu8Mg4Se12O32 | 13.459 | 8 | −144627.66705 | 7.7778 9.8082 |  |  |
| Our DFT code | r2scan+rvv10 | 500 | Cu8Mg4Se12O32 | 13.731 | 8 | −144627.63480 | 7.5077 9.5702 |  |  |
| Our DFT code | hse06 | 500 | Cu8Mg4Se12O32 | 13.193 | 4 | −144459.16385 | 7.2472 10.4109 |  |  |
| Our DFT code | hse06 | 500 | Cu8Mg4Se12O32 | 13.459 | 4 | −144459.45907 | 6.9705 10.1756 |  |  |
| Our DFT code | hse06 | 500 | Cu8Mg4Se12O32 | 13.731 | 4 | −144459.67367 | 6.7001 9.9440 |  |  |
